# Phonons of RbCdCl3 in DFT: Rb3SrCaCdCl9

Calculated with VASP (r²SCAN+rVV10) and phonopy.

## The displacements

| Run | Atom | Displacement (Å) | Energy above the undisplaced cell (meV) | Restoring force over displacement (eV/Å²) | Electronic steps |
| --- | --- | --- | --- | --- | --- |
| 1 | Cl 1 | 0.0148 0.0134 0.0000 | 0.63 | 3.507 | 15 |
| 2 | Cl 1 | 0.0000 0.0000 0.0200 | 0.97 | 4.009 | 14 |
| 3 | Cl 5 | 0.0148 0.0134 0.0000 | 0.71 | 3.790 | 12 |
| 4 | Cl 5 | 0.0000 0.0000 0.0200 | 0.49 | 2.722 | 15 |
| 5 | Cl 17 | 0.0148 0.0134 0.0000 | 0.70 | 2.654 | 15 |
| 6 | Cl 17 | 0.0000 0.0000 0.0200 | 0.95 | 5.481 | 14 |
| 7 | Rb 49 | 0.0148 0.0134 0.0000 | 0.34 | 2.124 | 15 |
| 8 | Rb 49 | 0.0000 0.0000 0.0200 | 0.49 | 2.025 | 14 |
| 9 | Cd 65 | 0.0148 0.0134 0.0000 | 1.04 | 4.847 | 12 |
| 10 | Cd 65 | 0.0000 0.0000 0.0200 | 1.35 | 6.798 | 14 |
| 11 | Cl 1 | −0.0148 −0.0134 0.0000 | 0.80 | 3.301 | 24 |
| 12 | Cl 1 | 0.0000 0.0000 −0.0200 | 0.66 | 4.207 | 12 |
| 13 | Cl 5 | −0.0148 −0.0134 0.0000 | 0.86 | 3.939 | 14 |
| 14 | Cl 5 | 0.0000 0.0000 −0.0200 | 0.60 | 2.699 | 15 |
| 15 | Cl 17 | −0.0148 −0.0134 0.0000 | 0.40 | 2.613 | 12 |
| 16 | Cl 17 | 0.0000 0.0000 −0.0200 | 1.20 | 5.221 | 15 |
| 17 | Rb 49 | −0.0148 −0.0134 0.0000 | 0.56 | 2.107 | 17 |
| 18 | Rb 49 | 0.0000 0.0000 −0.0200 | 0.33 | 2.031 | 15 |
| 19 | Cd 65 | −0.0148 −0.0134 0.0000 | 0.95 | 4.864 | 15 |
| 20 | Cd 65 | 0.0000 0.0000 −0.0200 | 1.41 | 6.964 | 14 |

## The run that the report quotes

```
DAV:   8    -0.990249098339E+03   -0.23010E-03   -0.81828E-03  1280   0.137E-01    0.644E-01
DAV:   9    -0.990248938541E+03    0.15980E-03   -0.11595E-03  1304   0.759E-02    0.694E-01
DAV:  10    -0.990248875303E+03    0.63238E-04   -0.60069E-04  1200   0.398E-02    0.706E-01
DAV:  11    -0.990248883868E+03   -0.85649E-05   -0.14719E-04  1368   0.212E-02    0.620E-01
DAV:  12    -0.990248886931E+03   -0.30628E-05   -0.32299E-05   984   0.101E-02    0.359E-01
DAV:  13    -0.990248879690E+03    0.72408E-05   -0.97392E-06   768   0.955E-03    0.138E-01
DAV:  14    -0.990248879122E+03    0.56764E-06   -0.11617E-05   808   0.564E-03
   1 F= -.99024888E+03 E0= -.99024888E+03  d E =-.790970E-12
```

```
  FREE ENERGIE OF THE ION-ELECTRON SYSTEM (eV)
  ---------------------------------------------------
  free  energy   TOTEN  =      -990.24887912 eV

  energy  without entropy=     -990.24887912  energy(sigma->0) =     -990.24887912
 POSITION                                       TOTAL-FORCE (eV/Angst)
 -----------------------------------------------------------------------------------
     -0.24198     15.05599      8.95677        -0.001886      0.000000     -0.044244
     -0.24198     11.04106      8.95677         0.007354     -0.001603     -0.009376
     -0.24198      7.02613      8.95677         0.006658      0.000000     -0.008444
     -0.24198      3.01120      8.95677         0.007354      0.001603     -0.009376
      2.93907      7.02613      7.39071         0.004201      0.000000      0.001408
      2.93907      3.01120      7.39071         0.003648     -0.000773      0.001415
     -5.95341      7.02613      7.39071         0.006955      0.000000     -0.000310
      2.93907     11.04106      7.39071         0.003648      0.000773      0.001415
      1.50717      5.01866     14.84085        -0.004285      0.000019      0.003448
     -7.38531      9.03359     14.84085        -0.004765     -0.000007      0.003837
      1.50717     13.04853     14.84085        -0.004765      0.000007      0.003837
      1.50717      9.03359     14.84085        -0.004285     -0.000019      0.003448
      7.38531      7.02613      0.05944         0.005058      0.000000     -0.000229
     -1.50717     11.04106      0.05944         0.004998      0.000308     -0.001469
     -1.50717      7.02613      0.05944         0.004907      0.000000     -0.002127
     -1.50717      3.01120      0.05944         0.004998     -0.000308     -0.001469
     -1.89259     13.04853     11.78298        -0.009694     -0.000566      0.009557
     -1.89259      9.03359     11.78298        -0.008895     -0.000115      0.007739
     -1.89259      5.01866     11.78298        -0.008895      0.000115      0.007739
      6.99988      9.03359     11.78298        -0.009694      0.000566      0.009557
      1.89259      7.02613      3.11730         0.010002      0.000000     -0.006505
      1.89259      3.01120      3.11730         0.008675     -0.000064     -0.006566
     -6.99988      7.02613      3.11730         0.006829      0.000000     -0.005615
      1.89259     11.04106      3.11730         0.008675      0.000064     -0.006566
      2.55364      5.01866     10.56745        -0.009371      0.000033     -0.006574
     -6.33883      9.03359     10.56745        -0.006611      0.001359     -0.005148
      2.55364     13.04853     10.56745        -0.006611     -0.001359     -0.005148
      2.55364      9.03359     10.56745        -0.009371     -0.000033     -0.006574
      0.24198      5.01866      5.94352        -0.006797     -0.000445      0.006919
      0.24198      1.00373      5.94352        -0.003321      0.002756     -0.001822
      0.24198     13.04853      5.94352        -0.003321     -0.002756     -0.001822
      0.24198      9.03359      5.94352        -0.006797      0.000445      0.006919
      4.20426      7.02613     13.39366         0.006415     -0.000000      0.009772
     -4.68822     11.04106     13.39366         0.006488      0.000169      0.009497
     -4.68822      7.02613     13.39366         0.006729     -0.000000      0.009117
      4.20426     11.04106     13.39366         0.006488     -0.000169      0.009497
      4.68822      5.01866      1.50663        -0.005879      0.000916     -0.006022
     -4.20426      9.03359      1.50663        -0.007032      0.000077     -0.007554
     -4.20426      5.01866      1.50663        -0.007032     -0.000077     -0.007554
      4.68822      9.03359      1.50663        -0.005879     -0.000916     -0.006022
      6.33883      7.02613      4.33284        -0.025910     -0.000000     -0.069816
     -2.55364     11.04106      4.33284         0.009082      0.001779      0.004647
     -2.55364      7.02613      4.33284         0.008851     -0.000000      0.006097
     -2.55364      3.01120      4.33284         0.009082     -0.001779      0.004647
     -2.93907     13.04853      7.50958         0.005255      0.007503     -0.012617
     -2.93907      9.03359      7.50958        -0.004440     -0.000753     -0.003464
     -2.93907      5.01866      7.50958        -0.004440      0.000753     -0.003464
      5.95341      9.03359      7.50958         0.005255     -0.007503     -0.012617
      5.10766      7.02613     10.03359         0.012519      0.000000     -0.008909
     -3.78482     11.04106     10.03359         0.008025      0.000810     -0.005420
     -3.78482      7.02613     10.03359         0.007089      0.000000     -0.004817
      5.10766     11.04106     10.03359         0.008025     -0.000810     -0.005420
      3.78482      5.01866      4.86670        -0.011166     -0.002873      0.006954
     -5.10766      9.03359      4.86670        -0.007211     -0.000269      0.005501
     -5.10766      5.01866      4.86670        -0.007211      0.000269      0.005501
      3.78482      9.03359      4.86670        -0.011166      0.002873      0.006954
      0.66142      7.02613     12.31685         0.007834     -0.000000      0.003553
      0.66142      3.01120     12.31685         0.007841     -0.000578      0.003230
      0.66142     15.05599     12.31685         0.007303     -0.000000      0.000410
      0.66142     11.04106     12.31685         0.007841      0.000578      0.003230
     -0.66142     13.04853      2.58344        -0.005226     -0.003543     -0.008476
     -0.66142      9.03359      2.58344        -0.008007     -0.000309     -0.004451
     -0.66142      5.01866      2.58344        -0.008007      0.000309     -0.004451
     -0.66142      1.00373      2.58344        -0.005226      0.003543     -0.008476
      7.42294      7.02613      6.58014         0.029339      0.000000      0.139918
     -1.46954     11.04106      6.60014        -0.007613      0.000993      0.007845
     -1.46954      7.02613      6.60014        -0.003841      0.000000      0.002854
     -1.46954      3.01120      6.60014        -0.007613     -0.000993      0.007845
      1.46954      5.01866      8.30015         0.003176     -0.000616      0.000127
     -7.42294      9.03359      8.30015        -0.003838     -0.009703      0.006251
      1.46954     13.04853      8.30015        -0.003838      0.009703      0.006251
      1.46954      9.03359      8.30015         0.003176      0.000616      0.000127
      2.97670      7.02613      0.85000        -0.004371     -0.000000     -0.003441
      2.97670      3.01120      0.85000        -0.003443     -0.000877     -0.002760
     -5.91577      7.02613      0.85000        -0.002432     -0.000000     -0.003379
      2.97670     11.04106      0.85000        -0.003443      0.000877     -0.002760
     -2.97670     13.04853     14.05029         0.003820     -0.000477     -0.002629
     -2.97670      9.03359     14.05029         0.003105     -0.000282     -0.000266
     -2.97670      5.01866     14.05029         0.003105      0.000282     -0.000266
      5.91577      9.03359     14.05029         0.003820      0.000477     -0.002629
 -----------------------------------------------------------------------------------
    total drift:                               -0.000579      0.000009     -0.000615
```

## Frequencies at the wave vectors that the supercell holds, in THz

(−0.250, 0.500, 0.000): 1.15 1.15 1.37 1.37 1.49 1.49 1.68 1.68 1.73 1.73 1.82 1.82 2.15 2.15 2.30 2.30 2.49 2.49 2.56 2.56 2.81 2.81 2.83 2.83 3.29 3.29 3.50 3.50 3.84 3.84 3.94 3.94 4.13 4.13 4.27 4.27 4.36 4.36 4.37 4.37 4.62 4.62 4.83 4.83 5.23 5.23 5.48 5.48 6.06 6.06 6.44 6.44 6.48 6.48 6.53 6.53 7.16 7.16 7.43 7.43

(0.500, 0.000, 0.000): 1.60 1.60 1.69 1.69 1.73 1.73 1.88 1.88 1.92 1.92 2.06 2.06 2.12 2.12 2.15 2.15 2.19 2.19 2.94 2.94 3.09 3.09 3.18 3.18 3.36 3.36 3.50 3.50 3.89 3.89 4.04 4.04 4.08 4.08 4.20 4.20 4.35 4.35 4.44 4.44 4.56 4.56 4.78 4.78 5.38 5.38 5.42 5.42 6.32 6.32 6.33 6.33 6.58 6.58 6.61 6.61 7.18 7.18 7.23 7.23

Further known sources of error: the electrons' incomplete convergence; the phonons' missing dipole–dipole term.
